# Thermal expansion and heat capacity: PtPb3Cl10, polymorph S3

The nominal charges in PtPb3Cl10 are Pt +4, Pb +2 and Cl -1.

Thermal expansion and heat capacity of polymorph S3, from harmonic phonons in the learned potential
| At 300 K | Value | Error bar | The bar covers |
| --- | --- | --- | --- |
| Volume expansion, first order (10⁻⁶/K) | 83.5 | ±6.1 | supercell, mesh and strain; the two theories |
| Volume expansion, quasi-harmonic over volume (10⁻⁶/K) | 88.9 | ±7.2 | the two theories; the fit's range |
| Grüneisen parameter, αBV/Cv | 1.14 | ±0.08 | supercell, mesh and strain; the two theories |
| Cp (J/(K mol of atoms)) | 24.24 | ±0.11 | supercell, mesh and strain; the expansion's bar |
| Vibrational entropy (J/(K mol of atoms)) | 40.35 | ±0.03 | supercell, mesh and strain |
| Static bulk modulus (GPa) | 19.7 | ±0.1 | supercell, mesh and strain |
| Bulk modulus, quasi-harmonic over volume (GPa) | 17.1 | ±0.3 | the fit's range |
| Cp (J/(g K)) | 0.290 | ±0.001 | supercell, mesh and strain; the expansion's bar |
| Debye temperature of the hot limit, from the mean square frequency (K) | 334 | not calculated | nothing |

Linear expansion of S3 at 300 K, to first order (10⁻⁶/K)
| Run | Along a | Along b | Along c | Least principal value | Middle | Greatest |
| --- | --- | --- | --- | --- | --- | --- |
| Main | 42.2 | 27.3 | 18.2 | 11.8 | 27.5 | 44.2 |
| Repeated with other settings | 40.2 | 26.9 | 21.6 | 17.6 | 24.8 | 43.8 |

Against temperature
| T (K) | Volume expansion, first order (10⁻⁶/K) | Volume expansion, quasi-harmonic over volume (10⁻⁶/K) | Cp, first order (J/(g K)) | Bulk modulus, quasi-harmonic over volume (GPa) |
| --- | --- | --- | --- | --- |
| 100 | 70.8 | 71.5 | 0.205 | 18.7 |
| 200 | 80.9 | 84.0 | 0.269 | 17.9 |
| 300 | 83.5 | 88.9 | 0.290 | 17.1 |
| 400 | 84.4 | 92.4 | 0.300 | 16.3 |
| 600 | 85.1 | none | 0.311 | none |

Sources of the error bar on the first-order volume expansion of S3, added in quadrature
| Source | Arithmetic | Change (10⁻⁶/K) |
| --- | --- | --- |
| supercell, mesh and strain | 86.14 − 83.46 | 2.68 |
| the two theories | 88.93 − 83.46 | 5.47 |

Limits and warnings
No bar covers anharmonicity beyond the quasi-harmonic level or the functional's error.
With the force constants interpolated between the supercell's own wave vectors, S3 has imaginary modes down to 0.16i THz, which are left out of any sum that meets them. At q = (−1/14, −1/14, 2/7) in the conventional cell's reciprocal axes, interpolation gives 0.16i THz, and a supercell that holds that wave vector gives 0.26 THz. So that mode is an artefact of the interpolation.
For Pb in S3 48% of the rms force isn't harmonic at 600 K, so that element's motion is rough from there.
No separate long-range electric term is added to the phonons, so the splitting of longitudinal from transverse optical modes is missing at Γ and rough near it.
Values above room temperature assume that the phase survives.

Wall time and hardware
The relaxation and the phonons at rest, under strain and at each volume, with their tests, in the learned potential, for S3 (28 atoms in the cell): 9 s on one H100 and 20 CPU cores, both shared with up to five other calculations.


The route over volume fits a parabola to the phonons' free energy and entropy. On the same volumes, other polynomials give:
| T (K) | Fit | Volume expansion (10⁻⁶/K) | Bulk modulus (GPa) |
| --- | --- | --- | --- |
| 300 | Parabola, as above | 88.9 | 17.1 |
| 300 | Cubic | 84.1 | 18.1 |
| 300 | Quartic | 84.2 | 18.3 |
So these quasi-harmonic values hang on the fit's order, which no bar covers. The higher orders also follow the noise more, so they
  don't replace the parabola's.